# A search for the first reaction for F1-1: BaSr2Br3Cl3

Its self-consistent runs, the preliminary ones and those for corrections included. Energies and band edges depend on the cutoff and k-points, and different programs and functionals share no zero
| Program | Functional | Cutoff (eV) | Cell | Å³/atom | k-points | Energy (eV) | Pressure (GPa) | Largest force (eV/Å) |
| --- | --- | --- | --- | --- | --- | --- | --- | --- |
| VASP | r2scan+rvv10 (spin) | 500 | Ba4Br4Cl4 | 31.582 | 8 | −218.46160 |  | 0.0282 |
| VASP | r2scan+rvv10 | 600 | Ba4Br4Cl4 | 30.867 | 6 | −218.49382 | −0.008 | 0.0022 |
| VASP | r2scan+rvv10 | 600 | Ba4Br4Cl4 | 30.867 | 18 | −218.49966 | 0.036 | 0.0037 |
| VASP | r2scan+rvv10 (spin) | 500 | Sr4Br4Cl4 | 27.627 | 8 | −185.86484 |  | 0.0258 |
| VASP | r2scan+rvv10 | 600 | Sr4Br4Cl4 | 27.081 | 6 | −185.88781 | 0.002 | 0.0050 |
| VASP | r2scan+rvv10 | 600 | Sr4Br4Cl4 | 27.081 | 18 | −185.89023 | 0.044 | 0.0051 |
| VASP | r2scan+rvv10 (spin) | 500 | Ba4Br8 | 34.482 | 6 | −244.60674 |  | 0.0300 |
| VASP | r2scan+rvv10 | 600 | Ba4Br8 | 33.642 | 6 | −244.63728 | 0.013 | 0.0061 |
| VASP | r2scan+rvv10 | 600 | Ba4Br8 | 33.642 | 16 | −244.64336 | 0.026 | 0.0075 |
| VASP | r2scan+rvv10 (spin) | 500 | Ba2Cl4O16 | 13.937 | 7 | −186.99492 |  | 0.0618 |
| VASP | r2scan+rvv10 | 600 | Ba2Cl4O16 | 13.549 | 7 | −187.20668 | 0.119 | 0.0166 |
| VASP | r2scan+rvv10 | 600 | Ba2Cl4O16 | 13.549 | 20 | −187.20651 | −0.008 | 0.0151 |
| VASP | r2scan+rvv10 (spin) | 500 | Sr2Br4O12 | 15.926 | 10 | −174.54363 |  | 0.1037 |
| VASP | r2scan+rvv10 | 600 | Sr2Br4O12 | 15.429 | 8 | −174.58205 | 0.007 | 0.0126 |
| VASP | r2scan+rvv10 | 600 | Sr2Br4O12 | 15.429 | 26 | −174.58248 | −0.002 | 0.0129 |
| VASP | r2scan+rvv10 (spin) | 500 | Sr2Cl4O16 | 12.661 | 7 | −170.58830 |  | 0.0634 |
| VASP | r2scan+rvv10 | 600 | Sr2Cl4O16 | 12.345 | 7 | −170.75740 | 0.036 | 0.0125 |
| VASP | r2scan+rvv10 | 600 | Sr2Cl4O16 | 12.345 | 24 | −170.75741 | −0.118 | 0.0113 |
